# A search for the first reaction for F3-1: Th4Sc2Pd2O13

Its self-consistent runs, the preliminary ones and those for corrections included. Energies and band edges depend on the cutoff and k-points, and different programs and functionals share no zero
| Program | Functional | Cutoff (eV) | Cell | Å³/atom | k-points | Energy (eV) | Pressure (GPa) | Largest force (eV/Å) |
| --- | --- | --- | --- | --- | --- | --- | --- | --- |
| VASP | r2scan+rvv10 (spin) | 500 | Pd2O2 | 12.539 | 18 | −56.13627 |  | 0.0000 |
| VASP | r2scan+rvv10 | 600 | Pd2O2 | 12.369 | 24 | −56.15381 | 0.167 | 0.0000 |
| VASP | r2scan+rvv10 (spin) | 500 | Pd2O2 | 12.369 | 40 | −56.13822 |  | 0.0000 |
| VASP | r2scan+rvv10 | 500 | Pd2O2 | 12.369 | 40 | −56.13822 |  | 0.0000 |
| VASP | r2scan+rvv10 (spin) | 500 | Pd4O4 | 12.369 | 20 | −112.27782 |  | 0.0000 |
| VASP | r2scan+rvv10 | 600 | Pd2O2 | 12.369 | 216 | −56.14972 | 0.126 | 0.0000 |
| VASP | r2scan+rvv10 (spin) | 500 | Sc16O24 | 11.878 | 4 | −512.31870 |  | 0.0277 |
| VASP | r2scan+rvv10 | 600 | Sc16O24 | 11.799 | 3 | −512.43558 | 0.030 | 0.0024 |
| VASP | r2scan+rvv10 | 600 | Sc16O24 | 11.799 | 8 | −512.43739 | 0.024 | 0.0014 |
| VASP | r2scan+rvv10 (spin) | 500 | Th1O2 | 14.642 | 10 | −97.56986 |  | 0.0000 |
| VASP | r2scan+rvv10 | 600 | Th1O2 | 14.566 | 8 | −97.57000 | 0.072 | 0.0000 |
| VASP | r2scan+rvv10 | 600 | Th1O2 | 14.566 | 22 | −97.57021 | 0.070 | 0.0000 |
| VASP | r2scan+rvv10 | 600 | C1O2 | 650.000 | 1 | −25.19198 | −0.000 | 0.0070 |
| VASP | r2scan+rvv10 | 600 | C1O2 | 650.000 | 1 | −25.19197 | −0.000 | 0.0072 |
| VASP | r2scan+rvv10 (spin) | 500 | C4O8 | 17.268 | 4 | −101.83379 |  | 0.3835 |
| VASP | r2scan+rvv10 | 600 | C4O8 | 13.412 | 4 | −102.13508 | −0.073 | 0.0234 |
| VASP | r2scan+rvv10 | 600 | C4O8 | 13.446 | 4 | −102.13466 | −0.009 | 0.0006 |
| VASP | r2scan+rvv10 | 600 | C4O8 | 13.446 | 15 | −102.13500 | −0.185 | 0.0004 |
| VASP | r2scan+rvv10 (spin) | 500 | C4O8 | 14.733 | 6 | −102.00402 |  | 0.3249 |
| VASP | r2scan+rvv10 | 600 | C4O8 | 13.441 | 4 | −102.13432 | −0.038 | 0.0099 |
| VASP | r2scan+rvv10 | 600 | C4O8 | 13.441 | 15 | −102.13514 | −0.208 | 0.0097 |
| VASP | r2scan+rvv10 (spin) | 500 | C2O4 | 14.759 | 18 | −50.96311 |  | 0.3321 |
| VASP | r2scan+rvv10 | 600 | C2O4 | 13.429 | 15 | −51.01568 | −0.078 | 0.0307 |
| VASP | r2scan+rvv10 | 600 | C2O4 | 13.429 | 60 | −51.01582 | −0.233 | 0.0301 |
| VASP | r2scan+rvv10 (spin) | 500 | Th2C4O12 | 11.670 | 9 | −298.69450 |  | 0.1460 |
| VASP | r2scan+rvv10 | 600 | Th2C4O12 | 11.601 | 7 | −298.78568 | 0.005 | 0.0036 |
| VASP | r2scan+rvv10 | 600 | Th2C4O12 | 11.601 | 33 | −298.78628 | −0.117 | 0.0032 |
